# Phonons of TlPdCl3 in DFT: TlPd2Cl5

Calculated with VASP (r²SCAN+rVV10) and phonopy.

## The displacements

| Run | Atom | Displacement (Å) | Energy above the undisplaced cell (meV) | Restoring force over displacement (eV/Å²) | Electronic steps |
| --- | --- | --- | --- | --- | --- |
| 1 | Cl 1 | −0.0138 0.0000 −0.0144 | 1.40 | 5.536 | 10 |
| 2 | Cl 1 | −0.0008 −0.0139 0.0144 | 1.04 | 6.334 | 11 |
| 3 | Cl 1 | −0.0008 0.0139 0.0144 | 1.19 | 6.439 | 11 |
| 4 | Cl 13 | −0.0008 −0.0139 0.0144 | 1.29 | 6.505 | 11 |
| 5 | Cl 13 | −0.0138 0.0000 −0.0144 | 0.96 | 5.354 | 11 |
| 6 | Pd 25 | −0.0138 0.0000 −0.0144 | 2.53 | 12.643 | 10 |
| 7 | Pd 25 | −0.0008 −0.0139 0.0144 | 3.09 | 15.443 | 10 |
| 8 | Pd 25 | −0.0008 0.0139 0.0144 | 3.04 | 15.224 | 10 |
| 9 | Tl 33 | −0.0008 −0.0139 0.0144 | 0.39 | 1.480 | 10 |
| 10 | Tl 33 | −0.0138 0.0000 −0.0144 | 0.17 | 1.400 | 10 |
| 11 | Cl 1 | 0.0138 0.0000 0.0144 | 0.80 | 5.460 | 10 |
| 12 | Cl 1 | 0.0008 0.0139 −0.0144 | 1.53 | 6.532 | 10 |
| 13 | Cl 1 | 0.0008 −0.0139 −0.0144 | 1.44 | 6.689 | 10 |
| 14 | Cl 13 | 0.0008 0.0139 −0.0144 | 1.32 | 6.532 | 10 |
| 15 | Cl 13 | 0.0138 0.0000 0.0144 | 1.18 | 5.333 | 10 |
| 16 | Tl 33 | 0.0008 0.0139 −0.0144 | 0.22 | 1.487 | 11 |
| 17 | Tl 33 | 0.0138 0.0000 0.0144 | 0.40 | 1.424 | 10 |
| 18 | Pd 25 | 0.0138 0.0000 0.0144 | 2.53 | 12.643 | 10 |
| 19 | Pd 25 | 0.0008 0.0139 −0.0144 | 3.09 | 15.441 | 10 |
| 20 | Pd 25 | 0.0008 −0.0139 −0.0144 | 3.04 | 15.222 | 9 |

## The run that the report quotes

```
DAV:   4    -0.764217793411E+03   -0.55664E-02   -0.29265E-02  6944   0.985E-01    0.281E-01
DAV:   5    -0.764217481475E+03    0.31194E-03   -0.35324E-03  6456   0.535E-01    0.162E-01
DAV:   6    -0.764217516922E+03   -0.35447E-04   -0.87321E-04  7008   0.214E-01    0.101E-01
DAV:   7    -0.764217520827E+03   -0.39045E-05   -0.14779E-04  7248   0.770E-02    0.494E-02
DAV:   8    -0.764217525829E+03   -0.50023E-05   -0.37128E-05  5632   0.245E-02    0.135E-02
DAV:   9    -0.764217527575E+03   -0.17463E-05   -0.36486E-06  3560   0.194E-02    0.525E-03
DAV:  10    -0.764217528553E+03   -0.97750E-06   -0.10674E-06  2760   0.106E-02
   1 F= -.76421753E+03 E0= -.76421753E+03  d E =-.438019E-23
```

```
  FREE ENERGIE OF THE ION-ELECTRON SYSTEM (eV)
  ---------------------------------------------------
  free  energy   TOTEN  =      -764.21752855 eV

  energy  without entropy=     -764.21752855  energy(sigma->0) =     -764.21752855
 POSITION                                       TOTAL-FORCE (eV/Angst)
 -----------------------------------------------------------------------------------
     -6.27831     -3.78472      2.26503         0.004711     -0.022850      0.121721
     -2.24047     -3.78472      2.28373         0.007338     -0.004499      0.012986
     -6.27831      3.87408      2.26503         0.008795     -0.004670      0.010187
     -2.24047      3.87408      2.28373         0.009181     -0.004177      0.012867
     -6.27927     -3.87408      5.60203        -0.007907      0.004180     -0.015817
     -2.24142     -3.87408      5.62072        -0.009461      0.004367     -0.013207
     -6.27927      3.78472      5.60203        -0.011792     -0.014559      0.087186
     -2.24142      3.78472      5.62072        -0.007523      0.004725     -0.013288
     -6.27831     -0.04468      2.26503         0.008724      0.003950      0.012801
     -2.24047     -0.04468      2.28373         0.009065      0.004252      0.012638
     -5.83426     -0.04468     -5.65810         0.008271      0.005456      0.013258
     -2.68452     -0.04468     10.20686         0.007616      0.004433      0.012991
     -5.17611      1.91470      8.05471         0.022879     -0.060726      0.027224
     -1.13827      1.91470      8.07340        -0.008457      0.000113      0.000578
     -4.73206      1.91470      0.13157        -0.009404     -0.000070      0.000119
     -1.13827     -5.74410      8.07340        -0.008579     -0.000814      0.000682
     -5.83522      0.04468     -2.32111        -0.008528     -0.003366     -0.013022
     -2.68547      0.04468     13.54385        -0.007712     -0.004627     -0.013754
     -6.27927      0.04468      5.60203        -0.007968     -0.004990     -0.013477
     -2.24142      0.04468      5.62072        -0.009151     -0.004461     -0.013284
     -7.38147      5.74410     -0.18765         0.006647     -0.000233     -0.001227
     -3.78767     -1.91470      7.75418         0.007525      0.000084     -0.000838
     -7.38147     -1.91470     -0.18765         0.035775     -0.056587      0.025140
     -3.34363     -1.91470     -0.16896         0.007483     -0.000936     -0.000770
     -6.05757     -3.84329     -0.01367        -0.051393      0.164127     -0.274148
     -2.46297      3.82940      7.91379         0.000435      0.001539     -0.000524
     -6.05676      3.82940     -0.02804        -0.000018      0.000045      0.002795
     -2.46297     -3.82940      7.91379         0.000335      0.001471     -0.000503
     -6.50081     -0.00000      7.89510         0.001817     -0.004271      0.001842
     -2.46297     -0.00000      7.91379         0.000906     -0.001097      0.000151
     -6.05676     -0.00000     -0.02804         0.001418     -0.004260      0.001890
     -2.01892      0.00000     -0.00935        -0.000892     -0.001395      0.000340
     -8.27446     -1.91470      4.04252        -0.004365      0.002316     -0.005349
     -4.23662     -1.91470      4.06121         0.000731      0.002069     -0.004758
     -7.83041     -1.91470     -3.88061         0.000443     -0.002343     -0.003288
     -4.23662      5.74410      4.06121        -0.004175     -0.002210     -0.004217
     -4.28312     -5.74410      3.82454         0.004073     -0.002304      0.009652
     -0.68932      1.91470     11.76636         0.004410      0.002129      0.008141
     -4.28312      1.91470      3.82454        -0.000764      0.002369      0.007573
     -0.24528      1.91470      3.84323        -0.000490     -0.002180      0.008708
 -----------------------------------------------------------------------------------
    total drift:                                0.000042      0.000111     -0.000315
```

## Frequencies at the wave vectors that the supercell holds, in THz

(0.500, 0.000, 0.000): 0.53 0.75 1.13 1.15 1.34 1.57 1.69 1.99 2.16 2.32 2.37 2.83 2.88 3.19 3.45 4.03 4.19 4.54 5.23 5.61 5.64 5.71 6.68 8.33 8.55 9.07 9.29 9.44 9.51 9.52

(0.250, 0.500, 0.500): 0.95 0.95 1.02 1.02 1.45 1.45 1.68 1.68 2.27 2.27 2.63 2.63 2.96 2.96 3.90 3.90 4.10 4.10 5.26 5.26 5.68 5.68 7.56 7.56 8.65 8.65 9.22 9.22 9.99 9.99
